# Tests for magnetic moments: Cs8Sr2Mn2HgPb3Br24

The nominal charges in Cs8Sr2Mn2HgPb3Br24 are Cs +1, Sr +2, Mn +2, Hg +2, Pb +2 and Br -1.

Our DFT code, spin-polarised r²SCAN+U with U in eV of Mn 2.55, polymorph F3 (state F1-1), seeded moments: free atoms (some lines and columns)
Crystal: 40 atoms, lattice volume = 1421.263 Å³
Starting moments: Σ|m| = 10 μB on 2 of 40 sites
SCF iter   1: F=-176337.842800 eV  dr2=8.43e2  M=0.690 μB ∫|m|=1.520 μB
SCF iter   2: F=-177021.980473 eV  dr2=9.62e1  M=8.957 μB ∫|m|=9.281 μB
SCF iter   8: F=-177090.623264 eV  dr2=2.18e-1  M=10.000 μB ∫|m|=10.081 μB
SCF iter  15: F=-177090.732525 eV  dr2=7.20e-6  M=10.000 μB ∫|m|=10.070 μB
SCF converged after 15 iterations
Magnetization: 10.0000 μB (181.0000 up, 171.0000 down)
Absolute magnetization: 10.0701 μB (∫|ρ↑−ρ↓|, with the PAW one-centre terms)
E sigma→0 (E₀):  -177090.732525 eV

Our DFT code, spin-polarised r²SCAN+U with U in eV of Mn 2.55, polymorph F3 (state F1-1), seeded moments: nominal charges (some lines and columns)
Crystal: 40 atoms, lattice volume = 1421.263 Å³
Starting moments: Σ|m| = 9.5 μB on 2 of 40 sites
SCF iter   1: dr2=9.28e2  M=0.020 μB ∫|m|=1.315 μB
SCF iter   2: dr2=1.00e3  M=0.011 μB ∫|m|=0.654 μB
SCF iter  10: F=-177090.555844 eV  dr2=3.16e-1  M=10.000 μB ∫|m|=10.078 μB
SCF iter  19: F=-177090.732526 eV  dr2=2.58e-6  M=10.000 μB ∫|m|=10.070 μB
SCF converged after 19 iterations
Magnetization: 10.0000 μB (181.0000 up, 171.0000 down)
Absolute magnetization: 10.0702 μB (∫|ρ↑−ρ↓|, with the PAW one-centre terms)
E sigma→0 (E₀):  -177090.732526 eV

Our DFT code, spin-polarised r²SCAN+U with U in eV of Mn 2.55, polymorph F3 (state F1-1), seeded moments: last state (some lines and columns)
Crystal: 40 atoms, lattice volume = 1421.263 Å³
Starting moments: Σ|m| = 9.58 μB on 2 of 40 sites
SCF iter   1: dr2=9.29e2  M=0.017 μB ∫|m|=1.320 μB
SCF iter   2: dr2=1.00e3  M=0.009 μB ∫|m|=0.662 μB
SCF iter  10: F=-177090.565290 eV  dr2=3.02e-1  M=10.000 μB ∫|m|=10.076 μB
SCF iter  18: F=-177090.732522 eV  dr2=1.14e-5  M=10.000 μB ∫|m|=10.070 μB
SCF converged after 18 iterations
Magnetization: 10.0000 μB (181.0000 up, 171.0000 down)
Absolute magnetization: 10.0702 μB (∫|ρ↑−ρ↓|, with the PAW one-centre terms)
E sigma→0 (E₀):  -177090.732522 eV

Our DFT code, spin-polarised r²SCAN+U with U in eV of Mn 2.64, polymorph S228, seeded moments: free atoms (some lines and columns)
Crystal: 40 atoms, lattice volume = 1444.666 Å³
Starting moments: Σ|m| = 10 μB on 2 of 40 sites
SCF iter   1: F=-177017.248095 eV  dr2=1.04e2  M=8.990 μB ∫|m|=9.079 μB
SCF iter   2: F=-177076.212276 eV  dr2=2.82e1  M=10.000 μB ∫|m|=10.045 μB
SCF iter   7: F=-177090.346716 eV  dr2=2.82e-2  M=10.000 μB ∫|m|=10.067 μB
SCF iter  12: F=-177090.352816 eV  dr2=1.44e-5  M=10.000 μB ∫|m|=10.064 μB
SCF converged after 12 iterations
Magnetization: 10.0000 μB (181.0000 up, 171.0000 down)
Absolute magnetization: 10.0649 μB (∫|ρ↑−ρ↓|, with the PAW one-centre terms)
E sigma→0 (E₀):  -177090.352816 eV

Our DFT code, spin-polarised r²SCAN+U with U in eV of Mn 2.64, polymorph S228, seeded moments: nominal charges (some lines and columns)
Crystal: 40 atoms, lattice volume = 1444.666 Å³
Starting moments: Σ|m| = 9.5 μB on 2 of 40 sites
SCF iter   1: dr2=2.30e2  M=6.305 μB ∫|m|=6.529 μB
SCF iter   2: dr2=3.22e1  M=10.000 μB ∫|m|=10.024 μB
SCF iter   7: dr2=1.93e-2  M=10.000 μB ∫|m|=10.068 μB
SCF iter  13: F=-177090.352812 eV  dr2=3.80e-5  M=10.000 μB ∫|m|=10.064 μB
SCF converged after 13 iterations
Magnetization: 10.0000 μB (181.0000 up, 171.0000 down)
Absolute magnetization: 10.0650 μB (∫|ρ↑−ρ↓|, with the PAW one-centre terms)
E sigma→0 (E₀):  -177090.352812 eV

Our DFT code, spin-polarised r²SCAN+U with U in eV of Mn 2.64, polymorph S228, seeded moments: last state (some lines and columns)
Crystal: 40 atoms, lattice volume = 1444.666 Å³
Starting moments: Σ|m| = 9.56 μB on 2 of 40 sites
SCF iter   1: dr2=2.17e2  M=6.637 μB ∫|m|=6.865 μB
SCF iter   2: dr2=3.14e1  M=10.000 μB ∫|m|=10.022 μB
SCF iter   7: dr2=1.91e-2  M=10.000 μB ∫|m|=10.066 μB
SCF iter  13: F=-177090.352818 eV  dr2=8.26e-6  M=10.000 μB ∫|m|=10.064 μB
SCF converged after 13 iterations
Magnetization: 10.0000 μB (181.0000 up, 171.0000 down)
Absolute magnetization: 10.0649 μB (∫|ρ↑−ρ↓|, with the PAW one-centre terms)
E sigma→0 (E₀):  -177090.352818 eV

Our DFT code, spin-polarised r²SCAN+U with U in eV of Mn 2.7, polymorph S242, seeded moments: free atoms (some lines and columns)
Crystal: 40 atoms, lattice volume = 1459.256 Å³
Starting moments: Σ|m| = 10 μB on 2 of 40 sites
SCF iter   1: F=-176716.854026 eV  dr2=4.37e2  M=2.681 μB ∫|m|=3.947 μB
SCF iter   2: F=-177071.310706 eV  dr2=3.45e1  M=10.000 μB ∫|m|=10.094 μB
SCF iter   7: F=-177090.498458 eV  dr2=7.75e-2  M=10.000 μB ∫|m|=10.093 μB
SCF iter  12: F=-177090.520194 eV  dr2=1.32e-5  M=10.000 μB ∫|m|=10.090 μB
SCF converged after 12 iterations
Magnetization: 10.0000 μB (181.0000 up, 171.0000 down)
Absolute magnetization: 10.0913 μB (∫|ρ↑−ρ↓|, with the PAW one-centre terms)
E sigma→0 (E₀):  -177090.520194 eV

Our DFT code, spin-polarised r²SCAN+U with U in eV of Mn 2.7, polymorph S242, seeded moments: nominal charges (some lines and columns)
Crystal: 40 atoms, lattice volume = 1459.256 Å³
Starting moments: Σ|m| = 9.5 μB on 2 of 40 sites
SCF iter   1: dr2=5.12e2  M=2.198 μB ∫|m|=3.214 μB
SCF iter   2: dr2=4.73e1  M=9.990 μB ∫|m|=10.086 μB
SCF iter   8: dr2=1.53e-2  M=10.000 μB ∫|m|=10.095 μB
SCF iter  15: F=-177090.520195 eV  dr2=9.50e-6  M=10.000 μB ∫|m|=10.090 μB
SCF converged after 15 iterations
Magnetization: 10.0000 μB (181.0000 up, 171.0000 down)
Absolute magnetization: 10.0913 μB (∫|ρ↑−ρ↓|, with the PAW one-centre terms)
E sigma→0 (E₀):  -177090.520195 eV

Our DFT code, spin-polarised r²SCAN+U with U in eV of Mn 2.7, polymorph S242, seeded moments: last state (some lines and columns)
Crystal: 40 atoms, lattice volume = 1459.256 Å³
Starting moments: Σ|m| = 9.54 μB on 2 of 40 sites
SCF iter   1: dr2=5.18e2  M=2.179 μB ∫|m|=3.210 μB
SCF iter   2: dr2=4.94e1  M=9.884 μB ∫|m|=9.988 μB
SCF iter   7: dr2=7.44e-2  M=10.000 μB ∫|m|=10.097 μB
SCF iter  13: F=-177090.520195 eV  dr2=9.05e-6  M=10.000 μB ∫|m|=10.090 μB
SCF converged after 13 iterations
Magnetization: 10.0000 μB (181.0000 up, 171.0000 down)
Absolute magnetization: 10.0913 μB (∫|ρ↑−ρ↓|, with the PAW one-centre terms)
E sigma→0 (E₀):  -177090.520195 eV

Our DFT code, spin-polarised r²SCAN+U with U in eV of Mn 2.81, polymorph S295, seeded moments: free atoms (some lines and columns)
Crystal: 40 atoms, lattice volume = 1450.986 Å³
Starting moments: Σ|m| = 10 μB on 2 of 40 sites
SCF iter   1: F=-176771.277570 eV  dr2=3.78e2  M=4.478 μB ∫|m|=5.345 μB
SCF iter   2: F=-177058.952179 eV  dr2=5.03e1  M=10.000 μB ∫|m|=10.112 μB
SCF iter   7: F=-177090.225560 eV  dr2=1.36e-1  M=10.000 μB ∫|m|=10.106 μB
SCF iter  13: F=-177090.258151 eV  dr2=8.91e-6  M=10.000 μB ∫|m|=10.103 μB
SCF converged after 13 iterations
Magnetization: 10.0000 μB (181.0000 up, 171.0000 down)
Absolute magnetization: 10.1031 μB (∫|ρ↑−ρ↓|, with the PAW one-centre terms)
E sigma→0 (E₀):  -177090.258151 eV

Our DFT code, spin-polarised r²SCAN+U with U in eV of Mn 2.81, polymorph S295, seeded moments: nominal charges (some lines and columns)
Crystal: 40 atoms, lattice volume = 1450.986 Å³
Starting moments: Σ|m| = 9.5 μB on 2 of 40 sites
SCF iter   1: dr2=4.81e2  M=3.381 μB ∫|m|=4.021 μB
SCF iter   2: dr2=5.43e1  M=9.996 μB ∫|m|=10.072 μB
SCF iter   8: dr2=4.08e-2  M=10.000 μB ∫|m|=10.112 μB
SCF iter  15: F=-177090.258151 eV  dr2=6.87e-6  M=10.000 μB ∫|m|=10.103 μB
SCF converged after 15 iterations
Magnetization: 10.0000 μB (181.0000 up, 171.0000 down)
Absolute magnetization: 10.1029 μB (∫|ρ↑−ρ↓|, with the PAW one-centre terms)
E sigma→0 (E₀):  -177090.258151 eV

Our DFT code, spin-polarised r²SCAN+U with U in eV of Mn 2.81, polymorph S295, seeded moments: last state (some lines and columns)
Crystal: 40 atoms, lattice volume = 1450.986 Å³
Starting moments: Σ|m| = 9.53 μB on 2 of 40 sites
SCF iter   1: dr2=4.72e2  M=3.566 μB ∫|m|=4.231 μB
SCF iter   2: dr2=5.48e1  M=9.970 μB ∫|m|=10.047 μB
SCF iter   8: dr2=4.27e-2  M=10.000 μB ∫|m|=10.107 μB
SCF iter  14: F=-177090.258151 eV  dr2=5.89e-6  M=10.000 μB ∫|m|=10.103 μB
SCF converged after 14 iterations
Magnetization: 10.0000 μB (181.0000 up, 171.0000 down)
Absolute magnetization: 10.1029 μB (∫|ρ↑−ρ↓|, with the PAW one-centre terms)
E sigma→0 (E₀):  -177090.258151 eV

Our DFT code, spin-polarised r²SCAN+U with U in eV of Mn 2.68, polymorph S369, seeded moments: free atoms (some lines and columns)
Crystal: 40 atoms, lattice volume = 1488.339 Å³
Starting moments: Σ|m| = 10 μB on 2 of 40 sites
SCF iter   1: F=-176486.193724 eV  dr2=6.85e2  M=1.960 μB ∫|m|=2.570 μB
SCF iter   2: F=-176979.353693 eV  dr2=1.40e2  M=7.998 μB ∫|m|=8.367 μB
SCF iter   7: F=-177090.400400 eV  dr2=1.03e-1  M=10.000 μB ∫|m|=10.075 μB
SCF iter  13: F=-177090.425871 eV  dr2=7.01e-6  M=10.000 μB ∫|m|=10.074 μB
SCF converged after 13 iterations
Magnetization: 10.0000 μB (181.0000 up, 171.0000 down)
Absolute magnetization: 10.0746 μB (∫|ρ↑−ρ↓|, with the PAW one-centre terms)
E sigma→0 (E₀):  -177090.425871 eV

Our DFT code, spin-polarised r²SCAN+U with U in eV of Mn 2.68, polymorph S369, seeded moments: nominal charges (some lines and columns)
Crystal: 40 atoms, lattice volume = 1488.339 Å³
Starting moments: Σ|m| = 9.5 μB on 2 of 40 sites
SCF iter   1: dr2=7.94e2  M=0.737 μB ∫|m|=1.645 μB
SCF iter   2: dr2=3.11e2  M=5.280 μB ∫|m|=6.022 μB
SCF iter  11: F=-177090.129106 eV  dr2=5.51e-1  M=10.000 μB ∫|m|=10.078 μB
SCF iter  20: F=-177090.425870 eV  dr2=1.00e-5  M=10.000 μB ∫|m|=10.074 μB
SCF converged after 20 iterations
Magnetization: 10.0000 μB (181.0000 up, 171.0000 down)
Absolute magnetization: 10.0747 μB (∫|ρ↑−ρ↓|, with the PAW one-centre terms)
E sigma→0 (E₀):  -177090.425870 eV

Our DFT code, spin-polarised r²SCAN+U with U in eV of Mn 2.68, polymorph S369, seeded moments: last state (some lines and columns)
Crystal: 40 atoms, lattice volume = 1488.339 Å³
Starting moments: Σ|m| = 9.55 μB on 2 of 40 sites
SCF iter   1: dr2=8.15e2  M=0.414 μB ∫|m|=1.496 μB
SCF iter   2: dr2=4.31e2  M=3.758 μB ∫|m|=4.768 μB
SCF iter  11: F=-177090.150506 eV  dr2=5.16e-1  M=10.000 μB ∫|m|=10.077 μB
SCF iter  20: F=-177090.425872 eV  dr2=4.25e-6  M=10.000 μB ∫|m|=10.074 μB
SCF converged after 20 iterations
Magnetization: 10.0000 μB (181.0000 up, 171.0000 down)
Absolute magnetization: 10.0747 μB (∫|ρ↑−ρ↓|, with the PAW one-centre terms)
E sigma→0 (E₀):  -177090.425872 eV

Our DFT code, spin-polarised r²SCAN+U with U in eV of Mn 2.84, polymorph S446, seeded moments: free atoms (some lines and columns)
Crystal: 40 atoms, lattice volume = 1470.177 Å³
Starting moments: Σ|m| = 10 μB on 2 of 40 sites
SCF iter   1: F=-176805.147358 eV  dr2=3.40e2  M=4.379 μB ∫|m|=5.001 μB
SCF iter   2: F=-177072.633532 eV  dr2=3.19e1  M=10.000 μB ∫|m|=10.122 μB
SCF iter   7: F=-177090.304517 eV  dr2=6.90e-2  M=10.000 μB ∫|m|=10.136 μB
SCF iter  12: F=-177090.323558 eV  dr2=1.02e-5  M=10.000 μB ∫|m|=10.134 μB
SCF converged after 12 iterations
Magnetization: 10.0000 μB (181.0000 up, 171.0000 down)
Absolute magnetization: 10.1377 μB (∫|ρ↑−ρ↓|, with the PAW one-centre terms)
E sigma→0 (E₀):  -177090.323558 eV

Our DFT code, spin-polarised r²SCAN+U with U in eV of Mn 2.84, polymorph S446, seeded moments: nominal charges (some lines and columns)
Crystal: 40 atoms, lattice volume = 1470.177 Å³
Starting moments: Σ|m| = 9.5 μB on 2 of 40 sites
SCF iter   1: dr2=4.26e2  M=3.671 μB ∫|m|=3.978 μB
SCF iter   2: dr2=7.10e1  M=8.759 μB ∫|m|=9.160 μB
SCF iter   8: dr2=1.85e-1  M=10.000 μB ∫|m|=10.143 μB
SCF iter  14: F=-177090.323555 eV  dr2=2.54e-5  M=10.000 μB ∫|m|=10.134 μB
SCF converged after 14 iterations
Magnetization: 10.0000 μB (181.0000 up, 171.0000 down)
Absolute magnetization: 10.1377 μB (∫|ρ↑−ρ↓|, with the PAW one-centre terms)
E sigma→0 (E₀):  -177090.323555 eV

Our DFT code, spin-polarised r²SCAN+U with U in eV of Mn 2.84, polymorph S446, seeded moments: last state (some lines and columns)
Crystal: 40 atoms, lattice volume = 1470.177 Å³
Starting moments: Σ|m| = 9.55 μB on 2 of 40 sites
SCF iter   1: dr2=4.35e2  M=3.601 μB ∫|m|=3.930 μB
SCF iter   2: dr2=7.11e1  M=8.787 μB ∫|m|=9.175 μB
SCF iter   8: dr2=1.73e-1  M=10.000 μB ∫|m|=10.138 μB
SCF iter  15: F=-177090.323560 eV  dr2=1.98e-6  M=10.000 μB ∫|m|=10.134 μB
SCF converged after 15 iterations
Magnetization: 10.0000 μB (181.0000 up, 171.0000 down)
Absolute magnetization: 10.1375 μB (∫|ρ↑−ρ↓|, with the PAW one-centre terms)
E sigma→0 (E₀):  -177090.323560 eV

Our DFT code, spin-polarised r²SCAN+U with U in eV of Mn 2.83, polymorph S594, seeded moments: free atoms (some lines and columns)
Crystal: 40 atoms, lattice volume = 1483.395 Å³
Starting moments: Σ|m| = 10 μB on 2 of 40 sites
SCF iter   1: F=-176789.976091 eV  dr2=3.56e2  M=3.954 μB ∫|m|=4.644 μB
SCF iter   2: F=-177072.220996 eV  dr2=3.23e1  M=10.000 μB ∫|m|=10.120 μB
SCF iter   7: F=-177090.283329 eV  dr2=7.03e-2  M=10.000 μB ∫|m|=10.141 μB
SCF iter  12: F=-177090.302632 eV  dr2=9.13e-6  M=10.000 μB ∫|m|=10.139 μB
SCF converged after 12 iterations
Magnetization: 10.0000 μB (181.0000 up, 171.0000 down)
Absolute magnetization: 10.1421 μB (∫|ρ↑−ρ↓|, with the PAW one-centre terms)
E sigma→0 (E₀):  -177090.302632 eV

Our DFT code, spin-polarised r²SCAN+U with U in eV of Mn 2.83, polymorph S594, seeded moments: nominal charges (some lines and columns)
Crystal: 40 atoms, lattice volume = 1483.395 Å³
Starting moments: Σ|m| = 9.5 μB on 2 of 40 sites
SCF iter   1: dr2=4.44e2  M=2.950 μB ∫|m|=3.796 μB
SCF iter   2: dr2=6.19e2  M=1.777 μB ∫|m|=2.485 μB
SCF iter   9: dr2=8.17e-2  M=10.000 μB ∫|m|=10.153 μB
SCF iter  16: F=-177090.302634 eV  dr2=2.46e-6  M=10.000 μB ∫|m|=10.139 μB
SCF converged after 16 iterations
Magnetization: 10.0000 μB (181.0000 up, 171.0000 down)
Absolute magnetization: 10.1419 μB (∫|ρ↑−ρ↓|, with the PAW one-centre terms)
E sigma→0 (E₀):  -177090.302634 eV

Our DFT code, spin-polarised r²SCAN+U with U in eV of Mn 2.83, polymorph S594, seeded moments: last state (some lines and columns)
Crystal: 40 atoms, lattice volume = 1483.395 Å³
Starting moments: Σ|m| = 9.56 μB on 2 of 40 sites
SCF iter   1: dr2=4.54e2  M=2.900 μB ∫|m|=3.715 μB
SCF iter   2: dr2=6.28e1  M=9.100 μB ∫|m|=9.377 μB
SCF iter   9: dr2=2.14e-2  M=10.000 μB ∫|m|=10.145 μB
SCF iter  16: F=-177090.302634 eV  dr2=5.83e-7  M=10.000 μB ∫|m|=10.139 μB
SCF converged after 16 iterations
Magnetization: 10.0000 μB (181.0000 up, 171.0000 down)
Absolute magnetization: 10.1420 μB (∫|ρ↑−ρ↓|, with the PAW one-centre terms)
E sigma→0 (E₀):  -177090.302634 eV

Our DFT code, spin-polarised r²SCAN+U with U in eV of Mn 2.85, polymorph S754, seeded moments: free atoms (some lines and columns)
Crystal: 40 atoms, lattice volume = 1489.214 Å³
Starting moments: Σ|m| = 10 μB on 2 of 40 sites
SCF iter   1: F=-176628.793880 eV  dr2=5.34e2  M=2.396 μB ∫|m|=2.926 μB
SCF iter   2: F=-177060.031217 eV  dr2=4.88e1  M=10.000 μB ∫|m|=10.141 μB
SCF iter   7: F=-177090.141582 eV  dr2=1.17e-1  M=10.000 μB ∫|m|=10.135 μB
SCF iter  12: F=-177090.173270 eV  dr2=3.14e-5  M=10.000 μB ∫|m|=10.135 μB
SCF converged after 12 iterations
Magnetization: 10.0000 μB (181.0000 up, 171.0000 down)
Absolute magnetization: 10.1367 μB (∫|ρ↑−ρ↓|, with the PAW one-centre terms)
E sigma→0 (E₀):  -177090.173270 eV

Our DFT code, spin-polarised r²SCAN+U with U in eV of Mn 2.85, polymorph S754, seeded moments: nominal charges (some lines and columns)
Crystal: 40 atoms, lattice volume = 1489.214 Å³
Starting moments: Σ|m| = 9.5 μB on 2 of 40 sites
SCF iter   1: dr2=6.12e2  M=1.725 μB ∫|m|=2.447 μB
SCF iter   2: dr2=6.51e1  M=10.000 μB ∫|m|=10.121 μB
SCF iter   8: dr2=2.92e-2  M=10.000 μB ∫|m|=10.143 μB
SCF iter  14: F=-177090.173272 eV  dr2=2.03e-5  M=10.000 μB ∫|m|=10.135 μB
SCF converged after 14 iterations
Magnetization: 10.0000 μB (181.0000 up, 171.0000 down)
Absolute magnetization: 10.1366 μB (∫|ρ↑−ρ↓|, with the PAW one-centre terms)
E sigma→0 (E₀):  -177090.173272 eV

Our DFT code, spin-polarised r²SCAN+U with U in eV of Mn 2.85, polymorph S754, seeded moments: last state (some lines and columns)
Crystal: 40 atoms, lattice volume = 1489.214 Å³
Starting moments: Σ|m| = 9.56 μB on 2 of 40 sites
SCF iter   1: dr2=6.26e2  M=1.565 μB ∫|m|=2.331 μB
SCF iter   2: dr2=6.28e1  M=10.000 μB ∫|m|=10.111 μB
SCF iter   8: dr2=2.42e-2  M=10.000 μB ∫|m|=10.137 μB
SCF iter  14: F=-177090.173276 eV  dr2=1.44e-6  M=10.000 μB ∫|m|=10.134 μB
SCF converged after 14 iterations
Magnetization: 10.0000 μB (181.0000 up, 171.0000 down)
Absolute magnetization: 10.1364 μB (∫|ρ↑−ρ↓|, with the PAW one-centre terms)
E sigma→0 (E₀):  -177090.173276 eV

Our DFT code, spin-polarised r²SCAN+U with U in eV of Mn 2.84, polymorph S839, seeded moments: free atoms (some lines and columns)
Crystal: 40 atoms, lattice volume = 1493.760 Å³
Starting moments: Σ|m| = 10 μB on 2 of 40 sites
SCF iter   1: F=-176805.964494 eV  dr2=3.39e2  M=4.663 μB ∫|m|=4.997 μB
SCF iter   2: F=-177071.907451 eV  dr2=3.19e1  M=10.000 μB ∫|m|=10.109 μB
SCF iter   7: F=-177090.053095 eV  dr2=9.07e-2  M=10.000 μB ∫|m|=10.122 μB
SCF iter  12: F=-177090.078136 eV  dr2=1.48e-5  M=10.000 μB ∫|m|=10.121 μB
SCF converged after 12 iterations
Magnetization: 10.0000 μB (181.0000 up, 171.0000 down)
Absolute magnetization: 10.1241 μB (∫|ρ↑−ρ↓|, with the PAW one-centre terms)
E sigma→0 (E₀):  -177090.078136 eV

Our DFT code, spin-polarised r²SCAN+U with U in eV of Mn 2.84, polymorph S839, seeded moments: nominal charges (some lines and columns)
Crystal: 40 atoms, lattice volume = 1493.760 Å³
Starting moments: Σ|m| = 9.5 μB on 2 of 40 sites
SCF iter   1: dr2=4.54e2  M=3.212 μB ∫|m|=3.739 μB
SCF iter   2: dr2=4.35e1  M=10.000 μB ∫|m|=10.077 μB
SCF iter   8: dr2=1.41e-2  M=10.000 μB ∫|m|=10.128 μB
SCF iter  15: F=-177090.078138 eV  dr2=7.04e-6  M=10.000 μB ∫|m|=10.121 μB
SCF converged after 15 iterations
Magnetization: 10.0000 μB (181.0000 up, 171.0000 down)
Absolute magnetization: 10.1241 μB (∫|ρ↑−ρ↓|, with the PAW one-centre terms)
E sigma→0 (E₀):  -177090.078138 eV

Our DFT code, spin-polarised r²SCAN+U with U in eV of Mn 2.84, polymorph S839, seeded moments: last state (some lines and columns)
Crystal: 40 atoms, lattice volume = 1493.760 Å³
Starting moments: Σ|m| = 9.55 μB on 2 of 40 sites
SCF iter   1: dr2=4.71e2  M=3.062 μB ∫|m|=3.570 μB
SCF iter   2: dr2=4.41e1  M=10.000 μB ∫|m|=10.071 μB
SCF iter   7: dr2=9.31e-2  M=10.000 μB ∫|m|=10.132 μB
SCF iter  13: F=-177090.078138 eV  dr2=6.27e-6  M=10.000 μB ∫|m|=10.121 μB
SCF converged after 13 iterations
Magnetization: 10.0000 μB (181.0000 up, 171.0000 down)
Absolute magnetization: 10.1240 μB (∫|ρ↑−ρ↓|, with the PAW one-centre terms)
E sigma→0 (E₀):  -177090.078138 eV
